# Phonons of BaGe2Br6 in DFT: Ba2Ge3Br16

Calculated with VASP (r²SCAN+rVV10) and phonopy.

## The displacements

| Run | Atom | Displacement (Å) | Energy above the undisplaced cell (meV) | Restoring force over displacement (eV/Å²) | Electronic steps |
| --- | --- | --- | --- | --- | --- |
| 1 | Ge 1 | −0.0115 0.0001 −0.0163 | 1.13 | 6.000 | 10 |
| 2 | Ge 1 | −0.0151 −0.0131 −0.0000 | 0.50 | 4.687 | 9 |
| 3 | Ge 1 | −0.0057 0.0124 0.0146 | 0.84 | 4.625 | 10 |
| 4 | Ge 4 | −0.0115 0.0001 −0.0163 | 1.76 | 7.204 | 10 |
| 5 | Ge 4 | −0.0151 −0.0131 −0.0000 | 1.20 | 6.103 | 10 |
| 6 | Ge 4 | −0.0057 0.0124 0.0146 | 1.18 | 5.824 | 10 |
| 7 | Br 13 | −0.0115 0.0001 −0.0163 | 0.87 | 3.142 | 12 |
| 8 | Br 13 | −0.0151 −0.0131 −0.0000 | 0.13 | 1.959 | 11 |
| 9 | Br 13 | −0.0057 0.0124 0.0146 | 1.11 | 3.942 | 10 |
| 10 | Br 16 | −0.0115 0.0001 −0.0163 | 0.63 | 2.484 | 10 |
| 11 | Br 16 | −0.0151 −0.0131 −0.0000 | 0.97 | 4.567 | 11 |
| 12 | Br 16 | −0.0057 0.0124 0.0146 | 0.49 | 2.253 | 10 |
| 13 | Br 19 | −0.0115 0.0001 −0.0163 | 1.30 | 5.927 | 11 |
| 14 | Br 19 | −0.0151 −0.0131 −0.0000 | 0.59 | 2.174 | 10 |
| 15 | Br 19 | −0.0057 0.0124 0.0146 | 0.54 | 3.120 | 10 |
| 16 | Br 22 | −0.0115 0.0001 −0.0163 | 0.47 | 2.461 | 11 |
| 17 | Br 22 | −0.0151 −0.0131 −0.0000 | 0.51 | 2.507 | 10 |
| 18 | Br 22 | −0.0057 0.0124 0.0146 | 0.78 | 4.479 | 12 |
| 19 | Br 25 | −0.0115 0.0001 −0.0163 | 0.91 | 3.205 | 10 |
| 20 | Br 25 | −0.0151 −0.0131 −0.0000 | 1.64 | 4.573 | 11 |
| 21 | Br 25 | −0.0057 0.0124 0.0146 | 0.92 | 1.425 | 10 |
| 22 | Br 28 | −0.0115 0.0001 −0.0163 | 0.53 | 3.217 | 12 |
| 23 | Br 28 | −0.0151 −0.0131 −0.0000 | 0.60 | 3.224 | 10 |
| 24 | Br 28 | −0.0057 0.0124 0.0146 | 0.76 | 3.221 | 10 |
| 25 | Ba 49 | −0.0115 0.0001 −0.0163 | 0.89 | 3.956 | 11 |
| 26 | Ba 49 | −0.0151 −0.0131 −0.0000 | 0.50 | 3.559 | 11 |
| 27 | Ba 49 | −0.0057 0.0124 0.0146 | 0.71 | 3.709 | 11 |
| 28 | Ge 1 | 0.0115 −0.0001 0.0163 | 1.19 | 5.462 | 10 |
| 29 | Ge 1 | 0.0151 0.0131 0.0000 | 1.40 | 4.772 | 11 |
| 30 | Ge 1 | 0.0057 −0.0124 −0.0146 | 1.01 | 4.404 | 10 |
| 31 | Ge 4 | 0.0115 −0.0001 0.0163 | 1.13 | 7.237 | 12 |
| 32 | Ge 4 | 0.0151 0.0131 0.0000 | 1.20 | 5.500 | 11 |
| 33 | Ge 4 | 0.0057 −0.0124 −0.0146 | 1.21 | 6.044 | 9 |
| 34 | Br 13 | 0.0115 −0.0001 0.0163 | 0.40 | 3.081 | 10 |
| 35 | Br 13 | 0.0151 0.0131 0.0000 | 0.66 | 1.902 | 10 |
| 36 | Br 13 | 0.0057 −0.0124 −0.0146 | 0.52 | 4.128 | 10 |
| 37 | Br 16 | 0.0115 −0.0001 0.0163 | 0.38 | 2.472 | 12 |
| 38 | Br 16 | 0.0151 0.0131 0.0000 | 0.94 | 4.911 | 10 |
| 39 | Br 16 | 0.0057 −0.0124 −0.0146 | 0.43 | 2.250 | 10 |
| 40 | Br 19 | 0.0115 −0.0001 0.0163 | 1.16 | 6.317 | 10 |
| 41 | Br 19 | 0.0151 0.0131 0.0000 | 0.31 | 2.229 | 11 |
| 42 | Br 19 | 0.0057 −0.0124 −0.0146 | 0.74 | 3.224 | 9 |
| 43 | Br 22 | 0.0115 −0.0001 0.0163 | 0.51 | 2.361 | 11 |
| 44 | Br 22 | 0.0151 0.0131 0.0000 | 0.50 | 2.415 | 11 |
| 45 | Br 22 | 0.0057 −0.0124 −0.0146 | 0.99 | 4.289 | 10 |
| 46 | Br 25 | 0.0115 −0.0001 0.0163 | 0.38 | 3.148 | 10 |
| 47 | Br 25 | 0.0151 0.0131 0.0000 | 0.14 | 4.277 | 11 |
| 48 | Br 25 | 0.0057 −0.0124 −0.0146 | −0.33 | 1.440 | 10 |
| 49 | Br 28 | 0.0115 −0.0001 0.0163 | 0.77 | 3.180 | 12 |
| 50 | Br 28 | 0.0151 0.0131 0.0000 | 0.71 | 3.175 | 10 |
| 51 | Br 28 | 0.0057 −0.0124 −0.0146 | 0.56 | 3.234 | 10 |
| 52 | Ba 49 | 0.0115 −0.0001 0.0163 | 0.71 | 3.940 | 10 |
| 53 | Ba 49 | 0.0151 0.0131 0.0000 | 0.94 | 3.516 | 11 |
| 54 | Ba 49 | 0.0057 −0.0124 −0.0146 | 0.78 | 3.659 | 11 |

## The run that the report quotes

```
DAV:   4    -0.862175330391E+03   -0.81286E-03   -0.23663E-02   904   0.547E-01    0.809E-01
DAV:   5    -0.862175583790E+03   -0.25340E-03   -0.36028E-03   976   0.215E-01    0.368E-01
DAV:   6    -0.862175513347E+03    0.70443E-04   -0.11183E-03   992   0.127E-01    0.168E-01
DAV:   7    -0.862175428913E+03    0.84434E-04   -0.18683E-04  1040   0.525E-02    0.608E-02
DAV:   8    -0.862175411336E+03    0.17576E-04   -0.79659E-05   912   0.240E-02    0.262E-02
DAV:   9    -0.862175396798E+03    0.14538E-04   -0.99390E-06   688   0.162E-02    0.662E-03
DAV:  10    -0.862175395544E+03    0.12539E-05   -0.86242E-06   656   0.940E-03
   1 F= -.86217540E+03 E0= -.86217540E+03  d E =-.878344E-18
```

```
  FREE ENERGIE OF THE ION-ELECTRON SYSTEM (eV)
  ---------------------------------------------------
  free  energy   TOTEN  =      -862.17539554 eV

  energy  without entropy=     -862.17539554  energy(sigma->0) =     -862.17539554
 POSITION                                       TOTAL-FORCE (eV/Angst)
 -----------------------------------------------------------------------------------
    -15.89839     -6.24013     -4.98915        -0.018339     -0.006240      0.012587
    -12.88704      2.17710      4.99970        -0.017270     -0.016316      0.005193
     -6.00762      2.16049      5.01967        -0.017862     -0.018694      0.010014
    -12.85311     -5.34046     -8.41333         0.083425     -0.000423      0.139588
     -9.83023      3.07665      1.59186         0.009879     -0.020057      0.015480
     -2.95080      3.06004      1.61183         0.011104     -0.012192      0.012462
     -7.75122     -2.12726     -5.05960         0.013594      0.015517     -0.009476
     -4.73987      6.28997      4.92925         0.021441      0.011365     -0.007318
    -14.63064     -2.11065     -5.07957         0.019369      0.016378     -0.012234
    -10.80804     -3.02681     -1.65176        -0.012639      0.019979     -0.016320
     -7.79669      5.39042      8.33709         0.006513      0.014216     -0.011379
    -17.68746     -3.01020     -1.67173        -0.010959      0.011341     -0.012310
     -9.66410     -6.11679     -2.47665         0.008928     -0.030080      0.011338
    -13.71832      2.37638     -2.49797         0.007207     -0.029623      0.010270
     -6.83890      2.35977     -2.47800         0.008381     -0.030562      0.007145
    -15.05844     -6.56018     -7.97261        -0.034574     -0.023760     -0.002629
    -12.04709      1.85706      2.01625         0.004868     -0.004685      0.004541
     -5.16766      1.84044      2.03621         0.004651     -0.004245      0.004113
    -13.43022     -4.64879     -0.66014         0.003961      0.007217      0.001474
     -6.55079     -4.66540     -0.64017        -0.042878      0.031266     -0.097973
    -10.60502      3.82777     -0.66149         0.004050      0.006479      0.001060
    -15.54255      0.97434      0.66249        -0.006614     -0.007559     -0.014580
     -8.66312      0.95773      0.68246        -0.003462      0.003067      0.000578
     -1.78370      0.94112      0.70243        -0.004278      0.003860      0.000981
    -13.60228     -5.11212     -4.63491         0.048972     -0.004053     -0.019433
    -10.59092      3.30511      5.35394         0.054275     -0.002428     -0.018813
     -3.71150      3.28850      5.37391         0.052129     -0.002900     -0.019786
    -15.40039      0.23868      4.51107        -0.001348     -0.003148     -0.005328
     -8.52097      0.22207      4.53103        -0.002973      0.000631     -0.005735
     -8.70713      0.28139     -5.45916        -0.002589     -0.000948     -0.005882
     -8.59118     -1.80721     -2.07615        -0.002988      0.004294     -0.003337
     -5.57983      6.61002      7.91270        -0.008238      0.001509     -0.004338
    -15.47060     -1.79060     -2.09612        -0.005313      0.004216     -0.004935
     -6.91994     -2.32654      2.43806        -0.010837      0.034424     -0.008446
    -10.97417      6.16663      2.41675        -0.008034      0.030203     -0.008883
    -13.79936     -2.30993      2.41809        -0.008181      0.030247     -0.009304
    -11.97514     -0.90789     -0.74237         0.004013     -0.003982     -0.000910
     -5.09572     -0.92450     -0.72240         0.003060     -0.004526     -0.001651
    -18.85456     -0.89127     -0.76233         0.003369     -0.002763     -0.001312
    -14.08747      4.71524      0.58027        -0.004941     -0.002729     -0.009307
     -7.20805      4.69863      0.60024        -0.003542     -0.007012     -0.001324
    -10.03324     -3.77793      0.60158        -0.002959     -0.007247     -0.000565
    -12.11730     -0.17222     -4.59094         0.002308      0.001096      0.006981
     -5.23787     -0.18884     -4.57097         0.002401      0.000905      0.005987
    -11.93114     -0.23155      5.39926         0.003277      0.000485      0.007128
    -10.04734     -3.25527     -5.41385        -0.050409      0.003234      0.021397
     -7.03599      5.16196      4.57500        -0.052668      0.002143      0.020223
    -16.92676     -3.23866     -5.43382        -0.052699      0.001987      0.020216
     -3.08838      1.11110     -2.36010        -0.005722     -0.008907      0.006054
     -9.78165      1.06839      7.61013        -0.002327     -0.019053      0.003618
     -9.96780      1.12771     -2.38007        -0.005367     -0.008886      0.008030
    -10.85662     -1.01855     -7.67004         0.005047      0.006196     -0.007877
    -17.54988     -1.06126      2.30019         0.008184      0.010259     -0.007847
    -10.67046     -1.07787      2.32016         0.005605      0.010505     -0.007228
 -----------------------------------------------------------------------------------
    total drift:                               -0.002095      0.003104     -0.005863
```

## Frequencies at the wave vectors that the supercell holds, in THz

(−0.333, 0.333, 0.333): 0.64 0.71 0.87 1.05 1.09 1.10 1.17 1.27 1.35 1.41 1.53 1.65 1.69 1.76 1.84 1.89 1.98 2.06 2.09 2.16 2.19 2.28 2.37 2.46 2.63 2.66 2.72 2.80 2.83 2.93 2.99 3.12 3.16 3.25 3.35 3.45 3.54 3.57 3.63 3.67 3.73 3.80 4.33 4.49 4.74 4.84 5.17 5.24 5.64 5.75 5.87 6.14 6.37 6.84

Further known sources of error: the phonons' missing dipole–dipole term.
